# Phonons of Na2Zn6As4Se in DFT: NaZn2AsSe

Calculated with VASP (r²SCAN+rVV10) and phonopy.

## The displacements

| Run | Atom | Displacement (Å) | Energy above the undisplaced cell (meV) | Restoring force over displacement (eV/Å²) | Electronic steps |
| --- | --- | --- | --- | --- | --- |
| 1 | Na 1 | −0.0044 0.0025 −0.0193 | 0.39 | 2.084 | 16 |
| 2 | Na 5 | −0.0044 0.0025 −0.0193 | 0.56 | 2.251 | 12 |
| 3 | Zn 9 | −0.0044 0.0025 −0.0193 | 0.34 | 1.880 | 15 |
| 4 | Zn 13 | −0.0044 0.0025 −0.0193 | 0.24 | 1.770 | 15 |
| 5 | Zn 17 | −0.0044 0.0025 −0.0193 | 1.41 | 6.488 | 12 |
| 6 | Zn 21 | −0.0044 0.0025 −0.0193 | 1.40 | 6.542 | 16 |
| 7 | Zn 25 | −0.0044 0.0025 −0.0193 | 0.29 | 1.979 | 13 |
| 8 | Zn 29 | −0.0044 0.0025 −0.0193 | 1.23 | 6.967 | 15 |
| 9 | As 33 | −0.0044 0.0025 −0.0193 | 1.35 | 8.002 | 15 |
| 10 | As 37 | −0.0044 0.0025 −0.0193 | 1.49 | 6.771 | 13 |
| 11 | As 41 | −0.0044 0.0025 −0.0193 | 1.80 | 7.581 | 13 |
| 12 | As 45 | −0.0044 0.0025 −0.0193 | 0.89 | 4.460 | 12 |
| 13 | Se 49 | −0.0044 0.0025 −0.0193 | 0.79 | 4.464 | 15 |
| 14 | Na 1 | 0.0044 −0.0025 0.0193 | 0.55 | 2.600 | 15 |
| 15 | Na 5 | 0.0044 −0.0025 0.0193 | 0.30 | 1.996 | 13 |
| 16 | Zn 9 | 0.0044 −0.0025 0.0193 | 0.36 | 1.728 | 13 |
| 17 | Zn 13 | 0.0044 −0.0025 0.0193 | 0.47 | 1.845 | 16 |
| 18 | Zn 17 | 0.0044 −0.0025 0.0193 | 1.24 | 6.883 | 12 |
| 19 | Zn 21 | 0.0044 −0.0025 0.0193 | 1.16 | 6.360 | 12 |
| 20 | Zn 25 | 0.0044 −0.0025 0.0193 | 0.46 | 1.939 | 15 |
| 21 | Zn 29 | 0.0044 −0.0025 0.0193 | 1.44 | 6.472 | 13 |
| 22 | As 33 | 0.0044 −0.0025 0.0193 | 1.74 | 7.558 | 12 |
| 23 | As 37 | 0.0044 −0.0025 0.0193 | 1.28 | 7.220 | 12 |
| 24 | As 41 | 0.0044 −0.0025 0.0193 | 1.32 | 8.042 | 14 |
| 25 | As 45 | 0.0044 −0.0025 0.0193 | 0.88 | 4.453 | 13 |
| 26 | Se 49 | 0.0044 −0.0025 0.0193 | 0.97 | 4.334 | 16 |

## The run that the report quotes

```
DAV:   8    -0.540001047683E+03    0.22642E-03   -0.64733E-04  4095   0.379E-01    0.136E-02
DAV:   9    -0.540001001493E+03    0.46190E-04   -0.15746E-04  3570   0.117E-01    0.119E-02
DAV:  10    -0.540000953835E+03    0.47658E-04   -0.56283E-05  3225   0.103E-01    0.449E-03
DAV:  11    -0.540000931344E+03    0.22491E-04   -0.92538E-06  2640   0.369E-02    0.325E-03
DAV:  12    -0.540000933026E+03   -0.16824E-05   -0.33516E-06  2310   0.276E-02    0.114E-03
DAV:  13    -0.540000930554E+03    0.24724E-05   -0.11016E-06  1800   0.124E-02    0.910E-04
DAV:  14    -0.540000929938E+03    0.61607E-06   -0.55752E-07  1800   0.881E-03
   1 F= -.54000093E+03 E0= -.54000093E+03  d E =-.396256E-15
```

```
  FREE ENERGIE OF THE ION-ELECTRON SYSTEM (eV)
  ---------------------------------------------------
  free  energy   TOTEN  =      -540.00092994 eV

  energy  without entropy=     -540.00092994  energy(sigma->0) =     -540.00092994
 POSITION                                       TOTAL-FORCE (eV/Angst)
 -----------------------------------------------------------------------------------
     -2.05614      8.30979    -12.58649        -0.001579     -0.000007     -0.002489
     -6.16842      8.30979    -12.58649        -0.000031      0.000018     -0.002470
     -4.11228     11.87112    -12.58649        -0.000810      0.000468     -0.002001
     -4.11228      4.74845    -12.58649        -0.000783      0.001372     -0.002489
      2.05614      8.30978     -5.36229        -0.000274      0.000158      0.006689
     -2.05614      8.30978     -5.36229         0.006225      0.002229      0.009445
      0.00000     11.87112     -5.36229         0.001182     -0.006505      0.009445
      0.00000      4.74845     -5.36229         0.001707     -0.000986      0.004756
     -0.00000      9.49690    -15.01404        -0.000758      0.000437     -0.001724
     -4.11228      9.49690    -15.01404        -0.000792     -0.003015     -0.003930
     -2.05614     13.05823    -15.01404         0.002215      0.002194     -0.003930
     -2.05614      5.93556    -15.01404        -0.003587      0.002071     -0.003157
     -0.00000      7.12267     -2.92139         0.001819     -0.036921      0.003323
     -4.11228      7.12267     -2.92139         0.000327     -0.000189     -0.003113
     -2.05614     10.68401     -2.92139        -0.001072      0.000619     -0.004390
     -2.05614      3.56133     -2.92139         0.032884      0.016885      0.003323
     -4.11227     14.24534    -16.90928        -0.000322     -0.000736      0.005307
     -4.11228      7.12267    -16.90928        -0.001761      0.001017      0.007541
     -2.05614     10.68401    -16.90928        -0.001776      0.001025      0.005007
     -6.16841     10.68401    -16.90928         0.000476      0.000646      0.005307
      0.00000      9.49689     -8.19118        -0.001761      0.001017      0.002509
     -4.11227      9.49689     -8.19118        -0.001861     -0.000157      0.003781
     -2.05613     13.05823     -8.19118        -0.000795      0.001690      0.003781
     -2.05614      5.93556     -8.19118        -0.002798      0.001615      0.003692
     -0.00000      7.12267    -10.29452         0.000530     -0.000326     -0.003091
     -4.11228      7.12267    -10.29452         0.000560     -0.000323     -0.002619
     -2.05614     10.68401    -10.29452         0.000541     -0.000312     -0.003127
     -2.05614      3.56134    -10.29452         0.000547     -0.000296     -0.003091
     -0.00000      9.49689     -1.02660         0.000180     -0.000104      0.094365
     -0.00000      2.37422     -1.02660         0.000332      0.001057     -0.003555
      2.05614      5.93556     -1.02660        -0.000750     -0.000816     -0.003555
     -2.05614      5.93556     -1.02660         0.001888     -0.001090     -0.002881
     -4.11227     14.24534    -14.47562         0.004299     -0.002643     -0.009452
     -4.11227      7.12267    -14.47562         0.004601     -0.002657     -0.001460
     -2.05613     10.68401    -14.47562         0.004144     -0.002392     -0.009372
     -6.16841     10.68401    -14.47562         0.004439     -0.002402     -0.009452
      0.00000      9.49690    -10.64959        -0.003953      0.002282      0.005621
     -4.11228      9.49690    -10.64959        -0.003999      0.002773      0.006461
     -2.05614     13.05823    -10.64959        -0.004401      0.002077      0.006461
     -2.05614      5.93556    -10.64959        -0.003615      0.002087      0.006493
      0.00441      9.49435     -3.43981        -0.047796      0.027595     -0.139881
     -0.00000      2.37422     -3.45914         0.001343      0.002620      0.005869
      2.05614      5.93556     -3.45914        -0.001598     -0.002473      0.005869
     -2.05614      5.93556     -3.45914        -0.005104      0.002947      0.005817
      0.00000      9.49689    -17.97257         0.000896     -0.000518     -0.001313
     -4.11227      9.49689    -17.97257        -0.000211     -0.010868      0.007160
     -2.05613     13.05823    -17.97257         0.009307      0.005617      0.007160
     -2.05613      5.93556    -17.97257        -0.006942      0.004008      0.004376
      0.00000      7.12267     -7.22285         0.004597     -0.000694     -0.001114
     -4.11227      7.12267     -7.22285         0.004673     -0.002698     -0.004090
     -2.05613     10.68401     -7.22285         0.006517     -0.003763     -0.000698
     -2.05614      3.56133     -7.22285         0.002899     -0.003634     -0.001114
 -----------------------------------------------------------------------------------
    total drift:                                0.011548      0.003979      0.003453
```

## Frequencies at the wave vectors that the supercell holds, in THz

(0.500, 0.000, 0.000): 0.70i 0.67 0.90 1.50 1.54 1.74 1.93 1.99 2.08 2.09 2.37 2.80 3.01 3.10 3.79 3.99 3.99 4.14 4.19 4.36 4.45 4.47 4.52 4.72 4.97 5.05 5.17 5.42 5.57 5.72 6.50 6.53 6.64 7.06 7.11 7.14 7.14 7.25 7.77

Further known sources of error: the phonons' missing dipole–dipole term.
